# Thermoelectric transport: Co3Mo5F26, polymorph S52

The nominal charges in Co3Mo5F26 are Co +2, Mo +4 and F -1.

Seebeck coefficient from the bands alone at 300 K, by net doping, for S52 with a gap of 0.73 eV, in μV/K (VASP, r²SCAN+U without spin–orbit coupling; BoltzTraP2; ± is the largest change with a tenth of the k-points left out)
| State | Carriers | 10¹⁸ per cm³ | 10¹⁹ | 10²⁰ | 10¹⁹, with the rate following the density of states |
| --- | --- | --- | --- | --- | --- |
| S52 | holes (too heavy for band transport) | +660 | +461 ± 1 | +260 | +457 |

Flat bands
The electrons of S52 have a mass over 30, so a band's Seebeck coefficient doesn't apply to them.

Spins
U − J is 2.5 eV on Co d, as fixed by matching HSE06's moment in this compound; 1.3 eV on Mo d, as fixed by matching half of HSE06's gap in this compound. The moments were started opposed, as in the lowest of the calculated orders, and the cell ended with 5.0 μB. That state is kept at every temperature. That parts the two spins' edges by 716 meV for holes and 35 meV for electrons. Once heat disorders the moments both spins would count alike, which can double a band's effective density of states and add up to (k/e) ln 2 to the size of its Seebeck coefficient.

No power factor or zT
Neither is given for holes and electrons, since their scattering wasn't calculated.
